# A shear to the peak of the stress for F3-1: Y12ZnSn4

Its self-consistent runs, the preliminary ones and those for corrections included. Energies and band edges depend on the cutoff and k-points, and different programs and functionals share no zero
| Program | Functional | Cutoff (eV) | Cell | Å³/atom | k-points | Energy (eV) | Pressure (GPa) | Largest force (eV/Å) |
| --- | --- | --- | --- | --- | --- | --- | --- | --- |
| Our DFT code | r2scan+rvv10 | 500 | Y24Zn2Sn8 | 29.053 | 26 | −147558.95338 | 0.002 | 0.0026 |
| Our DFT code | r2scan+rvv10 | 500 | Y24Zn2Sn8 | 29.053 | 50 | −147558.95451 | 0.001 | 0.0038 |
| Our DFT code | r2scan+rvv10 | 500 | Y24Zn2Sn8 | 29.053 | 42 | −147558.93625 | 0.019 | 0.0006 |
| Our DFT code | r2scan+rvv10 | 500 | Y24Zn2Sn8 | 29.344 | 42 | −147558.91373 | −0.510 | 0.0012 |
| Our DFT code | r2scan+rvv10 | 500 | Y24Zn2Sn8 | 29.344 | 42 | −147558.90696 | −0.519 | 0.0014 |
| Our DFT code | r2scan+rvv10 | 500 | Y24Zn2Sn8 | 29.344 | 42 | −147558.91170 | −0.540 | 0.0006 |
| Our DFT code | r2scan+rvv10 | 500 | Y24Zn2Sn8 | 29.053 | 42 | −147558.93194 | 0.024 | 0.0016 |
| Our DFT code | r2scan+rvv10 | 500 | Y24Zn2Sn8 | 29.053 | 42 | −147558.92819 | 0.036 | 0.0017 |
| Our DFT code | r2scan+rvv10 | 500 | Y24Zn2Sn8 | 29.064 | 42 | −147558.93720 | −0.000 | 0.0015 |
| Our DFT code | r2scan+rvv10 | 500 | Y24Zn2Sn8 | 29.096 | 42 | −147558.67114 | 0.066 | 0.0021 |
| Our DFT code | r2scan+rvv10 | 500 | Y24Zn2Sn8 | 29.130 | 42 | −147558.67210 | −0.003 | 0.0010 |
| Our DFT code | r2scan+rvv10 | 500 | Y24Zn2Sn8 | 29.218 | 42 | −147557.84396 | 0.131 | 0.0018 |
| Our DFT code | r2scan+rvv10 | 500 | Y24Zn2Sn8 | 29.284 | 42 | −147557.84904 | −0.002 | 0.0009 |
| Our DFT code | r2scan+rvv10 | 500 | Y24Zn2Sn8 | 29.436 | 42 | −147556.61772 | 0.169 | 0.0071 |
| Our DFT code | r2scan+rvv10 | 500 | Y24Zn2Sn8 | 29.516 | 42 | −147556.64274 | −0.003 | 0.0030 |
| Our DFT code | r2scan+rvv10 | 500 | Y24Zn2Sn8 | 29.514 | 42 | −147556.64821 | −0.017 | 0.0032 |
| Our DFT code | r2scan+rvv10 | 500 | Y24Zn2Sn8 | 29.739 | 42 | −147555.72429 | −0.047 | 0.0040 |
| Our DFT code | r2scan+rvv10 | 500 | Y24Zn2Sn8 | 29.712 | 42 | −147555.77863 | −0.181 | 0.0046 |
| Our DFT code | r2scan+rvv10 | 500 | Y24Zn2Sn8 | 29.628 | 42 | −147555.79612 | −0.162 | 0.0058 |
| Our DFT code | r2scan+rvv10 | 500 | Y24Zn2Sn8 | 29.390 | 42 | −147556.01744 | −0.257 | 0.0047 |
| Our DFT code | r2scan+rvv10 | 500 | Y24Zn2Sn8 | 29.150 | 42 | −147556.11652 | −0.045 | 0.0088 |
| Our DFT code | r2scan+rvv10 | 500 | Y24Zn2Sn8 | 29.006 | 42 | −147556.37532 | 0.102 | 0.0078 |
| Our DFT code | r2scan+rvv10 | 500 | Y24Zn2Sn8 | 29.056 | 42 | −147556.47390 | −0.049 | 0.0028 |
| Our DFT code | r2scan+rvv10 | 500 | Y24Zn2Sn8 | 29.040 | 42 | −147556.47924 | −0.024 | 0.0062 |
| Our DFT code | r2scan+rvv10 | 500 | Y24Zn2Sn8 | 29.020 | 42 | −147556.48115 | 0.012 | 0.0079 |
| Our DFT code | r2scan+rvv10 | 500 | Y24Zn2Sn8 | 29.027 | 42 | −147556.48153 | −0.002 | 0.0042 |
| Our DFT code | r2scan+rvv10 | 500 | Y24Zn2Sn8 | 29.026 | 42 | −147556.48164 | −0.001 | 0.0047 |
| Our DFT code | r2scan+rvv10 | 500 | Y24Zn2Sn8 | 29.026 | 42 | −147556.48162 | −0.000 | 0.0045 |
| Our DFT code | r2scan+rvv10 | 500 | Y24Zn2Sn8 | 29.399 | 42 | −147557.27435 | −0.036 | 0.0055 |
| Our DFT code | r2scan+rvv10 | 500 | Y24Zn2Sn8 | 29.385 | 42 | −147557.27601 | −0.003 | 0.0061 |
| Our DFT code | r2scan+rvv10 | 500 | Y24Zn2Sn8 | 29.627 | 42 | −147556.10368 | 0.187 | 0.0100 |
| Our DFT code | r2scan+rvv10 | 500 | Y24Zn2Sn8 | 29.710 | 42 | −147556.12938 | 0.049 | 0.0063 |
| Our DFT code | r2scan+rvv10 | 500 | Y24Zn2Sn8 | 29.737 | 42 | −147556.13540 | −0.006 | 0.0076 |
| Our DFT code | r2scan+rvv10 | 500 | Y24Zn2Sn8 | 29.449 | 42 | −147556.96439 | −0.020 | 0.0091 |
| Our DFT code | r2scan+rvv10 | 500 | Y24Zn2Sn8 | 29.577 | 42 | −147556.33422 | −0.013 | 0.0056 |
| Our DFT code | r2scan+rvv10 | 500 | Y24Zn2Sn8 | 29.561 | 42 | −147556.33585 | 0.004 | 0.0025 |
